# A pull to the peak of the stress for S1: Mg3TeI10

Its self-consistent runs. A gap that is reported also takes in k-points off these meshes
| Program | Functional | Cutoff (eV) | Cell | Å³/atom | k-points | Energy (eV) | Band edges on its mesh (eV) | Pressure (GPa) | Largest force (eV/Å) |
| --- | --- | --- | --- | --- | --- | --- | --- | --- | --- |
| Our DFT code | r2scan+rvv10 | 500 | Mg6Te2I20 | 37.314 | 13 | −176083.32072 | 4.5369 6.6509 | −0.077 | 0.0014 |
| Our DFT code | r2scan+rvv10 | 500 | Mg6Te2I20 | 37.688 | 13 | −176083.30850 | 4.4092 6.5387 | −0.245 | 0.0021 |
| Our DFT code | r2scan+rvv10 | 500 | Mg6Te2I20 | 37.688 | 13 | −176083.30915 | 4.4084 6.5386 | −0.258 | 0.0025 |
| Our DFT code | r2scan+rvv10 | 500 | Mg6Te2I20 | 37.312 | 13 | −176083.31151 | 4.5321 6.6507 | −0.069 | 0.0012 |
| Our DFT code | r2scan+rvv10 | 500 | Mg6Te2I20 | 37.312 | 13 | −176083.31741 | 4.5382 6.6514 | −0.075 | 0.0015 |
| Our DFT code | r2scan+rvv10 | 500 | Mg6Te2I20 | 37.312 | 13 | −176083.31407 | 4.5460 6.6473 | −0.038 | 0.0009 |
| Our DFT code | r2scan+rvv10 | 500 | Mg6Te2I20 | 37.273 | 13 | −176083.32112 | 4.5493 6.6645 | −0.065 | 0.0024 |
| Our DFT code | r2scan+rvv10 | 500 | Mg6Te2I20 | 37.287 | 13 | −176083.32112 | 4.5449 6.6599 | −0.072 | 0.0014 |
| Our DFT code | r2scan+rvv10 | 500 | Mg6Te2I20 | 37.666 | 13 | −176083.24491 | 4.4437 6.5254 | −0.024 | 0.0020 |
| Our DFT code | r2scan+rvv10 | 500 | Mg6Te2I20 | 37.929 | 13 | −176083.25299 | 4.3461 6.4516 | −0.176 | 0.0016 |
| Our DFT code | r2scan+rvv10 | 500 | Mg6Te2I20 | 37.887 | 13 | −176083.25331 | 4.3601 6.4641 | −0.164 | 0.0028 |
| Our DFT code | r2scan+rvv10 | 500 | Mg6Te2I20 | 37.851 | 13 | −176083.25345 | 4.3716 6.4757 | −0.149 | 0.0014 |
| Our DFT code | r2scan+rvv10 | 500 | Mg6Te2I20 | 37.841 | 13 | −176083.25350 | 4.3746 6.4788 | −0.148 | 0.0022 |
| Our DFT code | r2scan+rvv10 | 500 | Mg6Te2I20 | 37.417 | 13 | −176083.30301 | 4.5081 6.6133 | −0.065 | 0.0009 |
| Our DFT code | r2scan+rvv10 | 500 | Mg6Te2I20 | 37.504 | 13 | −176083.30371 | 4.4764 6.5873 | −0.112 | 0.0022 |
| Our DFT code | r2scan+rvv10 | 500 | Mg6Te2I20 | 37.503 | 13 | −176083.30372 | 4.4770 6.5878 | −0.112 | 0.0020 |
| Our DFT code | r2scan+rvv10 | 500 | Mg6Te2I20 | 37.715 | 13 | −176083.28018 | 4.4122 6.5186 | −0.141 | 0.0006 |
| Our DFT code | r2scan+rvv10 | 500 | Mg6Te2I20 | 37.715 | 13 | −176083.28027 | 4.4115 6.5187 | −0.145 | 0.0016 |
| Our DFT code | r2scan+rvv10 | 500 | Mg6Te2I20 | 37.687 | 13 | −176083.28037 | 4.4205 6.5276 | −0.135 | 0.0009 |
| Our DFT code | r2scan+rvv10 | 500 | Mg6Te2I20 | 37.868 | 13 | −176083.25338 | 4.3665 6.4708 | −0.152 | 0.0007 |
| Our DFT code | r2scan+rvv10 | 500 | Mg6Te2I20 | 37.846 | 13 | −176083.25349 | 4.3729 6.4777 | −0.147 | 0.0013 |
| Our DFT code | r2scan+rvv10 | 500 | Mg6Te2I20 | 38.000 | 13 | −176083.22537 | 4.3278 6.4313 | −0.158 | 0.0008 |
| Our DFT code | r2scan+rvv10 | 500 | Mg6Te2I20 | 37.971 | 13 | −176083.22560 | 4.3363 6.4412 | −0.150 | 0.0015 |
| Our DFT code | r2scan+rvv10 | 500 | Mg6Te2I20 | 38.088 | 13 | −176083.19921 | 4.3023 6.4083 | −0.152 | 0.0020 |
| Our DFT code | r2scan+rvv10 | 500 | Mg6Te2I20 | 38.033 | 13 | −176083.19984 | 4.3188 6.4270 | −0.141 | 0.0022 |
| Our DFT code | r2scan+rvv10 | 500 | Mg6Te2I20 | 37.973 | 13 | −176083.20008 | 4.3372 6.4469 | −0.125 | 0.0022 |
| Our DFT code | r2scan+rvv10 | 500 | Mg6Te2I20 | 37.974 | 13 | −176083.21235 | 4.3363 6.4428 | −0.138 | 0.0016 |
